# Thermoelectric transport: Mn3Sn2SO9, polymorph S3

The nominal charges in Mn3Sn2SO9 are Mn +4, Sn +4, S -2 and O -2.

Seebeck coefficient from the bands alone at 300 K, by net doping, for S3 with a gap of 2.24 eV, in μV/K (VASP, r²SCAN+U without spin–orbit coupling; BoltzTraP2; ± is the largest change with a tenth of the k-points left out)
| State | Carriers | 10¹⁸ per cm³ | 10¹⁹ | 10²⁰ | 10¹⁹, with the rate following the density of states |
| --- | --- | --- | --- | --- | --- |
| S3 | holes (too heavy for band transport) | +707 | +508 ± 1 | +310 | +504 |
| S3 | electrons | −406 | −216 ± 1 | −68 | −167 |

Spins
U − J is 1.7 eV on Mn d, as fixed by matching HSE06's moment in this compound. The moments were started opposed, as in the lowest of the calculated orders, and the cell ended with 5.0 μB. That state is kept at every temperature. That parts the two spins' edges by 253 meV for holes and 238 meV for electrons. Once heat disorders the moments both spins would count alike, which can double a band's effective density of states and add up to (k/e) ln 2 to the size of its Seebeck coefficient.

No power factor or zT
Neither is given for holes and electrons, since their scattering wasn't calculated.
